# More states and competing phases in DFT: Sc3Si2As3F32

DFT here is VASP in r²SCAN+rVV10.

ScF3, as DFT relaxed it:
Pm-3m; a 4.020, b 4.020, c 4.020, α 90.0, β 90.0, γ 90.0
Sc 1a 0.000 0.000 0.000
F 3d 0.500 0.000 0.000
Sc has 6 F at 2.01 Å.

The relaxation of ScF3 on the coarser k-mesh, printed by the script:
step  energy/eV  volume/Å³  force/(eV/Å)  pressure/GPa  cycles
   1   -39.0897     65.407             0        -0.666       8
   2  -39.09026      64.97             0         0.003      13

VASP's OSZICAR for ScF3, on the final 6×6×6 k-mesh:
       N       E                     dE             d eps       ncg     rms          rms(c)
DAV:   1    -0.391117551084E+02   -0.39112E+02   -0.61079E-01  1632   0.141E+01    0.864E-01
DAV:   2    -0.390919097210E+02    0.19845E-01   -0.29354E-02  2064   0.333E+00    0.335E-01
DAV:   3    -0.390914314848E+02    0.47824E-03   -0.44104E-03  1808   0.729E-01    0.169E-01
DAV:   4    -0.390912907561E+02    0.14073E-03   -0.81112E-04  2288   0.373E-01    0.416E-02
DAV:   5    -0.390912131799E+02    0.77576E-04   -0.10429E-04  2256   0.118E-01    0.235E-02
DAV:   6    -0.390912134330E+02   -0.25310E-06   -0.15143E-05  2304   0.779E-02    0.347E-03
DAV:   7    -0.390912011156E+02    0.12317E-04   -0.58757E-07  1248   0.807E-03    0.146E-03
DAV:   8    -0.390911990050E+02    0.21106E-05   -0.19186E-07  1312   0.615E-03    0.175E-04
DAV:   9    -0.390911986259E+02    0.37914E-06   -0.67068E-08  1008   0.404E-03
   1 F= -.39091199E+02 E0= -.39091199E+02  d E =-.122802E-53

AsF4, as DFT relaxed it:
P21/m; a 5.295, b 7.701, c 6.747, α 90.0, β 96.4, γ 90.0
As 2e 0.202 0.750 0.807
As 2e 0.508 0.750 0.317
F 4f 0.225 0.973 0.818
F 2e 0.986 0.750 0.975
F 4f 0.290 0.585 0.319
F 2e 0.465 0.750 0.027
F 2e 0.464 0.750 0.667
F 2e 0.987 0.750 0.600
As has 3 or 6 F at 1.70–1.94 Å.

The relaxation of AsF4 on the coarser k-mesh, printed by the script:
step   energy/eV  volume/Å³  force/(eV/Å)  pressure/GPa  cycles
   1  -147.22097    301.203        0.0911        -0.762       8
   2  -147.25736    295.218        0.1131        -0.525      12
   3  -147.30956    281.858        0.0995         0.035      14
   4  -147.29646    270.878        0.2241         0.536      13
   5  -147.31712    272.967         0.075         0.304      10
   6  -147.32125    275.343        0.0357        -0.016      10
   7  -147.32165    274.989        0.0134             0      10
   8  -147.32066    273.417        0.0189          0.15      10

VASP's OSZICAR for AsF4, on the final 5×4×3 k-mesh:
       N       E                     dE             d eps       ncg     rms          rms(c)
DAV:   1    -0.147313888353E+03   -0.14731E+03   -0.38696E+00  6048   0.194E+01    0.166E+00
DAV:   2    -0.147324823419E+03   -0.10935E-01   -0.29824E-01  6464   0.474E+00    0.867E-01
DAV:   3    -0.147324625950E+03    0.19747E-03   -0.44734E-02  7912   0.158E+00    0.380E-01
DAV:   4    -0.147324653961E+03   -0.28011E-04   -0.32149E-03  7504   0.686E-01    0.140E-01
DAV:   5    -0.147324735315E+03   -0.81354E-04   -0.74038E-04  6848   0.193E-01    0.318E-02
DAV:   6    -0.147324735169E+03    0.14564E-06   -0.10271E-04  7216   0.101E-01    0.168E-02
DAV:   7    -0.147324732309E+03    0.28603E-05   -0.17270E-05  4720   0.466E-02
   1 F= -.14732473E+03 E0= -.14732473E+03  d E =-.458869E-19

AsF3, as DFT relaxed it:
Ama2; a 7.182, b 7.256, c 4.906, α 90.0, β 90.0, γ 90.0
As 4b 0.750 0.739 0.473
F 4b 0.750 0.956 0.631
F 8c 0.076 0.195 0.243
As has 3 F at 1.75 Å.

The relaxation of AsF3 on the coarser k-mesh, printed by the script:
step  energy/eV  volume/Å³  force/(eV/Å)  pressure/GPa  cycles
   1  -63.61747    135.803        0.0514        -0.506       8
   2  -63.62746    133.105        0.0652        -0.263      10
   3  -63.63641    126.603        0.0775         0.293      11
   4  -63.63708    127.826        0.0095         0.031      10

VASP's OSZICAR for AsF3, on the final 6×6×3 k-mesh:
       N       E                     dE             d eps       ncg     rms          rms(c)
DAV:   1    -0.636377001736E+02   -0.63638E+02   -0.18668E+00  3656   0.171E+01    0.102E+00
DAV:   2    -0.636374873904E+02    0.21278E-03   -0.77748E-02  3352   0.294E+00    0.558E-01
DAV:   3    -0.636372484441E+02    0.23895E-03   -0.14117E-02  4432   0.110E+00    0.186E-01
DAV:   4    -0.636374058809E+02   -0.15744E-03   -0.84211E-04  3504   0.249E-01    0.389E-02
DAV:   5    -0.636374445667E+02   -0.38686E-04   -0.18492E-04  3792   0.154E-01    0.167E-02
DAV:   6    -0.636374502017E+02   -0.56350E-05   -0.16682E-05  3744   0.347E-02    0.894E-03
DAV:   7    -0.636374510794E+02   -0.87772E-06   -0.25024E-06  2424   0.245E-02
   1 F= -.63637451E+02 E0= -.63637451E+02  d E =-.179018E-31

As2F7, as DFT relaxed it:
P21/m; a 5.117, b 10.447, c 10.136, α 90.0, β 103.6, γ 90.0
As 2e 0.945 0.250 0.888
As 4f 0.205 0.925 0.745
As 2e 0.375 0.250 0.506
F 4f 0.410 0.868 0.529
F 2e 0.259 0.250 0.997
F 4f 0.139 0.905 0.904
F 2e 0.347 0.750 0.764
F 2e 0.800 0.750 0.668
F 4f 0.526 0.519 0.808
F 2e 0.462 0.750 0.323
F 4f 0.841 0.869 0.465
F 4f 0.963 0.871 0.215
As has 3 or 6 F at 1.72–1.96 Å.

The relaxation of As2F7 on the coarser k-mesh, printed by the script:
step   energy/eV  volume/Å³  force/(eV/Å)  pressure/GPa  cycles
   1  -273.94006     573.21         0.198        -0.883      10
   2  -274.01814    561.822        0.1738        -0.763      11
   3  -274.11532    547.669        0.1437         -0.46      12
   4  -274.18559    536.602        0.1087        -0.264      12
   5  -274.22915    528.246        0.0825        -0.122      11
   6  -274.24674    521.828        0.0757         0.059      11
   7  -274.25304    522.317        0.0801        -0.054      10
   8  -274.26793    525.705        0.0919        -0.148      10
   9  -274.28262    528.721        0.1169        -0.273      11
  10   -274.2972    530.466        0.1474        -0.255      11
  11  -274.30672    532.012         0.207        -0.322      11
  12  -274.29814    533.118         0.264         0.055      11
  13  -274.30806    531.869        0.1201        -0.132      11
  14  -274.31089    531.032        0.3402        -0.364       9
  15  -274.31602    528.683         0.081         0.126      10
  16  -274.31893    527.092        0.1078        -0.056       9
  17  -274.32186    526.748        0.0616        -0.051      11
  18  -274.32254     527.57        0.0776        -0.078      10
  19  -274.32312    526.601        0.0169         0.004      12

VASP's OSZICAR for As2F7, on the final 5×3×3 k-mesh:
       N       E                     dE             d eps       ncg     rms          rms(c)
DAV:   1    -0.274425603530E+03   -0.27443E+03   -0.65678E+00  8296   0.170E+01    0.282E+00
DAV:   2    -0.274344938758E+03    0.80665E-01   -0.69999E-01  9096   0.577E+00    0.122E+00
DAV:   3    -0.274342808989E+03    0.21298E-02   -0.10259E-01  9672   0.154E+00    0.661E-01
DAV:   4    -0.274342010185E+03    0.79880E-03   -0.13623E-02  9664   0.999E-01    0.234E-01
DAV:   5    -0.274341610205E+03    0.39998E-03   -0.28616E-03  8864   0.365E-01    0.425E-02
DAV:   6    -0.274341654215E+03   -0.44009E-04   -0.60071E-04  8984   0.141E-01    0.374E-02
DAV:   7    -0.274341640832E+03    0.13383E-04   -0.70226E-05  7184   0.688E-02    0.118E-02
DAV:   8    -0.274341626248E+03    0.14583E-04   -0.22589E-05  5464   0.302E-02    0.673E-03
DAV:   9    -0.274341618615E+03    0.76331E-05   -0.97852E-06  4456   0.249E-02
   1 F= -.27434162E+03 E0= -.27434162E+03  d E =-.103666E-21
